# Phonons of PbO in DFT: Co12PbO19

Calculated with VASP (r²SCAN+rVV10) and phonopy.

## The displacements

| Run | Atom | Displacement (Å) | Energy above the undisplaced cell (meV) | Restoring force over displacement (eV/Å²) | Electronic steps |
| --- | --- | --- | --- | --- | --- |
| 1 | O 1 | 0.0000 0.0107 0.0169 | 1.49 | 6.684 | 11 |
| 2 | O 1 | 0.0000 −0.0107 0.0169 | 1.69 | 6.771 | 11 |
| 3 | O 1 | 0.0176 −0.0095 0.0000 | 2.25 | 9.698 | 11 |
| 4 | Pb 33 | 0.0000 0.0107 0.0169 | 1.76 | 7.565 | 11 |
| 5 | Pb 33 | 0.0000 −0.0107 0.0169 | 1.60 | 7.184 | 13 |
| 6 | Pb 33 | 0.0176 −0.0095 0.0000 | 2.34 | 10.880 | 11 |
| 7 | O 1 | 0.0000 −0.0107 −0.0169 | 1.65 | 6.719 | 12 |
| 8 | O 1 | 0.0000 0.0107 −0.0169 | 1.45 | 6.707 | 11 |
| 9 | O 1 | −0.0176 0.0095 0.0000 | 2.01 | 9.360 | 11 |
| 10 | Pb 33 | 0.0000 −0.0107 −0.0169 | 1.63 | 7.151 | 11 |
| 11 | Pb 33 | 0.0000 0.0107 −0.0169 | 1.81 | 7.629 | 11 |
| 12 | Pb 33 | −0.0176 0.0095 0.0000 | 2.63 | 11.721 | 11 |

## The run that the report quotes

```
DAV:   5    -0.204328989621E+04    0.44484E-02   -0.26057E-02 10760   0.110E+00    0.235E-01
DAV:   6    -0.204329006000E+04   -0.16379E-03   -0.11260E-02 11152   0.361E-01    0.120E-01
DAV:   7    -0.204328989880E+04    0.16120E-03   -0.99268E-04 10216   0.214E-01    0.787E-02
DAV:   8    -0.204328981715E+04    0.81650E-04   -0.58039E-04 10648   0.922E-02    0.228E-02
DAV:   9    -0.204328981806E+04   -0.91040E-06   -0.74505E-05  8416   0.359E-02    0.778E-03
DAV:  10    -0.204328982822E+04   -0.10159E-04   -0.24864E-05  8280   0.205E-02    0.743E-03
DAV:  11    -0.204328982919E+04   -0.96901E-06   -0.18183E-06  4128   0.128E-02
   1 F= -.20432898E+04 E0= -.20432898E+04  d E =-.144619E-34
```

```
  FREE ENERGIE OF THE ION-ELECTRON SYSTEM (eV)
  ---------------------------------------------------
  free  energy   TOTEN  =     -2043.28982919 eV

  energy  without entropy=    -2043.28982919  energy(sigma->0) =    -2043.28982919
 POSITION                                       TOTAL-FORCE (eV/Angst)
 -----------------------------------------------------------------------------------
      3.27334     -0.79290     13.24642        -0.098604      0.052490     -0.000954
      3.27334     -6.72526      8.53268        -0.003744      0.007477     -0.005417
      3.27334     -0.79290      3.81893        -0.001419      0.009057     -0.001067
      3.27334     -0.79290      8.53268        -0.003792      0.007427      0.003531
      8.79476     -6.72526      3.81893         0.011768      0.012259     -0.000978
      8.79476     -6.72526      8.53268         0.001327      0.010095      0.002811
      8.79476     -6.72526     13.24642         0.004163      0.003942     -0.000969
      8.79476     -0.79290      8.53268         0.001350      0.010093     -0.004839
      0.51264      0.79290      3.81893        -0.001331     -0.008509     -0.001425
      0.51264      0.79290      8.53268         0.000102     -0.009078     -0.000077
      0.51264      0.79290     13.24642         0.005920     -0.009064     -0.001386
      0.51264     -5.13947      8.53268         0.000146     -0.009062     -0.002704
      6.03405     -5.13947     13.24642        -0.000945     -0.014308     -0.001403
      6.03405      0.79290      8.53268        -0.001301     -0.010817      0.001729
      6.03405     -5.13947      3.81893        -0.013524      0.035741     -0.001344
      6.03405     -5.13947      8.53268        -0.001244     -0.010891     -0.004463
      5.00878     -0.79290     10.88955        -0.017361      0.025828     -0.018790
      5.00878     -0.79290     15.60330        -0.017224      0.025593      0.015619
      5.00878     -6.72526     10.88955        -0.000478      0.005577     -0.002576
      5.00878     -0.79290      6.17580        -0.000483      0.005532     -0.000146
     10.53020     -0.79290     10.88955         0.006089      0.012472     -0.002887
     10.53020     -6.72526      6.17580         0.006127      0.012473      0.000188
     10.53020     -6.72526     10.88955         0.003073      0.009929      0.000188
     10.53020     -6.72526     15.60330         0.003106      0.009895     -0.002969
      2.24807     -5.13947     10.88955         0.001320     -0.009234     -0.002478
      2.24807      0.79290      6.17580         0.001260     -0.009259      0.000542
      2.24807      0.79290     10.88955         0.003961     -0.012982      0.004316
      2.24807      0.79290     15.60330         0.003963     -0.013018     -0.006337
      7.76949     -5.13947     10.88955         0.001557     -0.010629     -0.001848
      7.76949     -5.13947     15.60330         0.001603     -0.010530     -0.000206
      7.76949      0.79290     10.88955        -0.002024     -0.005621     -0.000858
      7.76949     -5.13947      6.17580        -0.002030     -0.005646     -0.001075
      5.44361     -1.35369     13.24262         0.187444     -0.154412      0.001574
      5.46123     -7.29552      8.52888         0.004694     -0.005731      0.003728
      5.46123     -1.36316      3.81513         0.004304     -0.004146      0.001195
      5.46123     -1.36316      8.52888         0.004557     -0.006013     -0.001209
     10.98264     -7.29552      3.81513        -0.003968     -0.005228      0.001251
     10.98264     -7.29552      8.52888        -0.000228     -0.006505     -0.001207
     10.98264     -7.29552     13.24262        -0.004502     -0.006369      0.001321
     10.98264     -1.36316      8.52888        -0.000151     -0.006593      0.003494
      2.70052     -4.56921     13.24262         0.003012      0.005784      0.001050
      2.70052      1.36316      8.52888         0.002474      0.007128     -0.001422
      2.70052      1.36316     13.24262        -0.016340      0.032711      0.001146
      2.70052     -4.56921      8.52888         0.002485      0.007001      0.003622
      8.22194     -4.56921     13.24262        -0.001711      0.014344      0.001071
      8.22194     -4.56921     17.95637         0.002508      0.006399      0.000875
      8.22194     -4.56921      3.81513         0.003378     -0.003956      0.000951
      8.22194     -4.56921      8.52888         0.002495      0.006590      0.001424
      0.06019     -4.56921     10.88575        -0.003621      0.004096      0.002102
      0.06019      1.36316      6.17200        -0.003765      0.004283      0.000484
      0.06019      1.36316     10.88575        -0.006455      0.007769     -0.000468
      0.06019      1.36316     15.59950        -0.006504      0.007910      0.002898
      5.58160     -4.56921     10.88575        -0.002365      0.013551      0.005974
      5.58160     -4.56921     15.59950        -0.002409      0.013421     -0.003409
      5.58160      1.36316     10.88575         0.004489      0.013904     -0.008426
      5.58160     -4.56921      6.17200         0.004303      0.014042      0.011040
      2.82090     -1.36316     10.88575        -0.013909     -0.009502     -0.032156
      2.82090     -1.36316     15.59950        -0.013849     -0.009548      0.034399
      2.82090     -1.36316      1.45825        -0.002006     -0.006280      0.002077
      2.82090     -1.36316      6.17200        -0.001890     -0.006037      0.000308
      8.34231     -1.36316     10.88575        -0.013095     -0.012082      0.014022
      8.34231     -7.29552      6.17200        -0.013112     -0.011880     -0.011837
      8.34231     -7.29552     10.88575        -0.003803     -0.005894      0.000165
      8.34231     -1.36316      6.17200        -0.003793     -0.005984      0.002232
 -----------------------------------------------------------------------------------
    total drift:                               -0.000180      0.000367     -0.003490
```

## Frequencies at the wave vectors that the supercell holds, in THz

(−0.250, −0.250, 0.500): 0.93 1.09 1.56 1.71 1.87 2.01 2.36 2.79 3.06 3.11 3.95 4.22 7.35 7.63 8.37 8.45 9.05 10.25 10.50 11.47 12.42 12.99 13.60 14.98

(0.000, 0.500, 0.000): 0.99 0.99 1.42 1.42 2.02 2.02 2.29 2.29 2.68 2.68 4.15 4.15 4.75 4.75 9.55 9.55 10.06 10.06 10.12 10.12 12.64 12.64 13.96 13.96

(0.500, 0.500, 0.000): 1.33 1.33 1.33 1.33 2.33 2.33 2.33 2.33 3.97 3.97 3.97 3.97 8.30 8.30 8.30 8.30 10.16 10.16 10.16 10.16 13.88 13.88 13.88 13.88

(0.500, 0.000, 0.000): 1.39 1.39 1.91 1.91 2.41 2.41 2.76 2.76 3.65 3.65 3.88 3.88 7.31 7.31 8.66 8.66 10.03 10.03 11.09 11.09 12.32 12.32 13.52 13.52

Further known sources of error: the phonons' missing dipole–dipole term.
